# A pull to the peak of the stress for F1-1: Cs5K5Rb6Tl5Au6Cl18F9

Its self-consistent runs, the preliminary ones and those for corrections included. Energies and band edges depend on the cutoff and k-points, and different programs and functionals share no zero. A gap that is reported also takes in k-points off these meshes
| Program | Functional | Cutoff (eV) | Cell | Å³/atom | k-points | Energy (eV) | Band edges on its mesh (eV) | Pressure (GPa) | Largest force (eV/Å) |
| --- | --- | --- | --- | --- | --- | --- | --- | --- | --- |
| Our DFT code | r2scan+rvv10 | 500 | Cs5Rb6K5Tl5Au6Cl18F9 | 28.775 | 6 | −218873.60335 | 3.2143 6.5734 | −0.001 | 0.0045 |
| Our DFT code | r2scan+rvv10 | 500 | Cs5Rb6K5Tl5Au6Cl18F9 | 28.775 | 19 | −218873.60339 | 3.2275 6.5653 | −0.000 | 0.0045 |
| Our DFT code | r2scan+rvv10 | 500 | Cs5Rb6K5Tl5Au6Cl18F9 | 28.900 | 7 | −218873.59569 | 3.1882 6.5243 | −0.078 | 0.0013 |
| Our DFT code | r2scan+rvv10 | 500 | Cs5Rb6K5Tl5Au6Cl18F9 | 29.190 | 7 | −218873.58237 | 3.0833 6.4331 | −0.222 | 0.0018 |
| Our DFT code | r2scan+rvv10 | 500 | Cs5Rb6K5Tl5Au6Cl18F9 | 29.190 | 7 | −218873.58289 | 3.0828 6.4335 | −0.217 | 0.0007 |
| Our DFT code | r2scan+rvv10 | 500 | Cs5Rb6K5Tl5Au6Cl18F9 | 28.899 | 7 | −218873.59172 | 3.1882 6.5203 | −0.068 | 0.0006 |
| Our DFT code | r2scan+rvv10 | 500 | Cs5Rb6K5Tl5Au6Cl18F9 | 28.899 | 7 | −218873.59063 | 3.1919 6.5229 | −0.068 | 0.0007 |
| Our DFT code | r2scan+rvv10 | 500 | Cs5Rb6K5Tl5Au6Cl18F9 | 28.899 | 7 | −218873.58624 | 3.1955 6.5199 | −0.091 | 0.0013 |
| Our DFT code | r2scan+rvv10 | 500 | Cs5Rb6K5Tl5Au6Cl18F9 | 28.849 | 7 | −218873.59639 | 3.2056 6.5410 | −0.047 | 0.0014 |
| Our DFT code | r2scan+rvv10 | 500 | Cs5Rb6K5Tl5Au6Cl18F9 | 29.050 | 7 | −218873.49441 | 3.1617 6.4493 | −0.165 | 0.0008 |
| Our DFT code | r2scan+rvv10 | 500 | Cs5Rb6K5Tl5Au6Cl18F9 | 29.099 | 7 | −218873.49469 | 3.1445 6.4321 | −0.188 | 0.0014 |
| Our DFT code | r2scan+rvv10 | 500 | Cs5Rb6K5Tl5Au6Cl18F9 | 29.385 | 7 | −218873.19468 | 3.0787 6.3355 | −0.315 | 0.0004 |
| Our DFT code | r2scan+rvv10 | 500 | Cs5Rb6K5Tl5Au6Cl18F9 | 29.453 | 7 | −218873.19527 | 3.0544 6.3136 | −0.344 | 0.0003 |
| Our DFT code | r2scan+rvv10 | 500 | Cs5Rb6K5Tl5Au6Cl18F9 | 29.758 | 7 | −218872.74919 | 2.9866 6.2097 | −0.411 | 0.0017 |
| Our DFT code | r2scan+rvv10 | 500 | Cs5Rb6K5Tl5Au6Cl18F9 | 29.869 | 7 | −218872.75160 | 2.9493 6.1801 | −0.452 | 0.0001 |
| Our DFT code | r2scan+rvv10 | 500 | Cs5Rb6K5Tl5Au6Cl18F9 | 30.244 | 7 | −218872.27032 | 2.8610 6.0472 | −0.365 | 0.0005 |
| Our DFT code | r2scan+rvv10 | 500 | Cs5Rb6K5Tl5Au6Cl18F9 | 30.352 | 7 | −218872.30678 | 2.8269 6.0219 | −0.397 | 0.0007 |
| Our DFT code | r2scan+rvv10 | 500 | Cs5Rb6K5Tl5Au6Cl18F9 | 30.324 | 7 | −218872.31715 | 2.8277 6.0196 | −0.377 | 0.0013 |
| Our DFT code | r2scan+rvv10 | 500 | Cs5Rb6K5Tl5Au6Cl18F9 | 30.329 | 7 | −218872.31779 | 2.8232 6.0139 | −0.381 | 0.0007 |
| Our DFT code | r2scan+rvv10 | 500 | Cs5Rb6K5Tl5Au6Cl18F9 | 30.331 | 7 | −218872.31952 | 2.7955 5.9576 | −0.385 | 0.0003 |
| Our DFT code | r2scan+rvv10 | 500 | Cs5Rb6K5Tl5Au6Cl18F9 | 30.345 | 7 | −218872.36141 | 2.7234 6.2439 | −0.439 | 0.0005 |
| Our DFT code | r2scan+rvv10 | 500 | Cs5Rb6K5Tl5Au6Cl18F9 | 30.116 | 7 | −218872.39839 | 2.8019 6.2990 | −0.376 | 0.0004 |
| Our DFT code | r2scan+rvv10 | 500 | Cs5Rb6K5Tl5Au6Cl18F9 | 29.059 | 7 | −218872.51016 | 3.1295 6.3381 | −0.129 | 0.0002 |
| Our DFT code | r2scan+rvv10 | 500 | Cs5Rb6K5Tl5Au6Cl18F9 | 29.227 | 7 | −218872.52432 | 3.0749 6.3391 | −0.186 | 0.0009 |
| Our DFT code | r2scan+rvv10 | 500 | Cs5Rb6K5Tl5Au6Cl18F9 | 29.222 | 7 | −218872.50919 | 3.0719 6.3118 | −0.196 | 0.0006 |
| Our DFT code | r2scan+rvv10 | 500 | Cs5Rb6K5Tl5Au6Cl18F9 | 29.102 | 7 | −218872.53356 | 3.1164 6.3551 | −0.131 | 0.0011 |
| Our DFT code | r2scan+rvv10 | 500 | Cs5Rb6K5Tl5Au6Cl18F9 | 29.213 | 7 | −218872.53460 | 3.0803 6.3362 | −0.183 | 0.0013 |
| Our DFT code | r2scan+rvv10 | 500 | Cs5Rb6K5Tl5Au6Cl18F9 | 29.162 | 7 | −218872.53607 | 3.0970 6.3434 | −0.161 | 0.0016 |
| Our DFT code | r2scan+rvv10 | 500 | Cs5Rb6K5Tl5Au6Cl18F9 | 29.666 | 7 | −218872.98743 | 2.9994 6.2468 | −0.411 | 0.0002 |
| Our DFT code | r2scan+rvv10 | 500 | Cs5Rb6K5Tl5Au6Cl18F9 | 30.062 | 7 | −218872.50000 | 2.9064 6.0981 | −0.457 | 0.0003 |
| Our DFT code | r2scan+rvv10 | 500 | Cs5Rb6K5Tl5Au6Cl18F9 | 30.135 | 7 | −218872.50176 | 2.8839 6.0793 | −0.476 | 0.0004 |
| Our DFT code | r2scan+rvv10 | 500 | Cs5Rb6K5Tl5Au6Cl18F9 | 30.137 | 7 | −218872.50195 | 2.8830 6.0793 | −0.472 | 0.0004 |
| Our DFT code | r2scan+rvv10 | 500 | Cs5Rb6K5Tl5Au6Cl18F9 | 30.005 | 7 | −218872.62735 | 2.9155 6.1322 | −0.467 | 0.0010 |
| Our DFT code | r2scan+rvv10 | 500 | Cs5Rb6K5Tl5Au6Cl18F9 | 30.268 | 7 | −218872.37671 | 2.8463 6.0385 | −0.477 | 0.0005 |
| Our DFT code | r2scan+rvv10 | 500 | Cs5Rb6K5Tl5Au6Cl18F9 | 30.258 | 7 | −218872.37718 | 2.8476 6.0385 | −0.469 | 0.0006 |
